# More states and competing phases in DFT: Nb5Ag3Cl28

DFT here is VASP in r²SCAN+rVV10.

S6, as DFT relaxed it:
P1; a 6.286, b 9.327, c 15.659, α 85.0, β 89.9, γ 89.6
Nb 0.808 0.509 0.692
Nb 0.303 0.979 0.922
Nb 0.799 0.376 0.122
Nb 0.317 0.107 0.468
Nb 0.808 0.691 0.279
Ag 0.298 0.840 0.652
Ag 0.797 0.035 0.678
Ag 0.815 0.674 0.934
Cl 0.975 0.284 0.696
Cl 0.419 0.730 0.921
Cl 0.159 0.207 0.911
Cl 0.604 0.055 0.843
Cl 0.677 0.754 0.706
Cl 0.120 0.929 0.788
Cl 0.089 0.499 0.056
Cl 0.512 0.572 0.337
Cl 0.968 0.161 0.134
Cl 0.473 0.872 0.486
Cl 0.002 0.985 0.538
Cl 0.171 0.067 0.338
Cl 0.634 0.373 0.992
Cl 0.975 0.693 0.406
Cl 0.106 0.763 0.200
Cl 0.955 0.433 0.263
Cl 0.521 0.421 0.771
Cl 0.116 0.607 0.618
Cl 0.642 0.498 0.563
Cl 0.464 0.998 0.052
Cl 0.987 0.891 0.994
Cl 0.499 0.297 0.196
Cl 0.650 0.910 0.264
Cl 0.648 0.632 0.133
Cl 0.005 0.545 0.823
Cl 0.148 0.325 0.476
Cl 0.628 0.204 0.415
Cl 0.434 0.132 0.618
Nb has 6 Cl at 2.25–2.61 Å; Ag has 4 or 6 Cl at 2.50–2.96 Å.

The relaxation of S6 on the coarser k-mesh, printed by the script:
step   energy/eV  volume/Å³  force/(eV/Å)  pressure/GPa  cycles
   1  -397.02196    909.698         0.335         1.113      11
   2  -397.02707    928.014        0.3266         0.793      15
   3  -397.08191    922.894        0.1707         0.484      13
   4  -397.11111    920.384        0.0552          0.19      13
   5  -397.12655    918.017        0.0761         0.088      14
   6  -397.13105     915.88        0.1287        -0.007      15
   7  -397.13762    915.544        0.1599        -0.259      13
   8  -397.14226    916.431        0.1162        -0.168      16
   9  -397.14795    915.577        0.0807        -0.048      16
  10  -397.15909    915.842        0.0796         0.051      13
  11  -397.17031    916.478        0.0726         0.097      16
  12  -397.17584    915.632        0.0605         0.113      14
  13  -397.17383    914.181        0.0695         0.106      15
  14  -397.17786    914.232        0.0621         0.075      16
  15  -397.18048    914.566        0.0247          0.08      16

VASP's OSZICAR for S6, on the final 4×3×2 k-mesh:
       N       E                     dE             d eps       ncg     rms          rms(c)
DAV:   1    -0.397468756922E+03   -0.39747E+03   -0.10792E+01  7528   0.185E+01    0.361E+01
DAV:   2    -0.397287679698E+03    0.18108E+00   -0.10239E+00  8512   0.744E+00    0.199E+01
DAV:   3    -0.397344528796E+03   -0.56849E-01   -0.43438E-01  8800   0.476E+00    0.796E+00
DAV:   4    -0.397241358366E+03    0.10317E+00   -0.13285E-01  8216   0.264E+00    0.367E+00
DAV:   5    -0.397244917762E+03   -0.35594E-02   -0.33884E-02  8032   0.936E-01    0.219E+00
DAV:   6    -0.397245402955E+03   -0.48519E-03   -0.47267E-03  8936   0.358E-01    0.170E+00
DAV:   7    -0.397245861015E+03   -0.45806E-03   -0.18680E-03  8480   0.267E-01    0.143E+00
DAV:   8    -0.397245589077E+03    0.27194E-03   -0.87579E-04  8336   0.182E-01    0.460E-01
DAV:   9    -0.397245573207E+03    0.15870E-04   -0.17397E-04  6912   0.408E-02    0.295E-01
DAV:  10    -0.397245546571E+03    0.26636E-04   -0.46341E-05  6096   0.245E-02    0.187E-01
DAV:  11    -0.397245538696E+03    0.78753E-05   -0.88476E-05  6936   0.261E-02
   1 F= -.39724554E+03 E0= -.39724554E+03  d E =-.944251E-51

S8, as DFT relaxed it:
P1; a 6.287, b 9.326, c 15.676, α 84.9, β 90.0, γ 89.7
Nb 0.361 0.515 0.702
Nb 0.378 0.640 0.246
Nb 0.868 0.043 0.471
Nb 0.869 0.225 0.058
Nb 0.858 0.913 0.900
Ag 0.859 0.571 0.455
Ag 0.353 0.376 0.433
Ag 0.873 0.217 0.707
Cl 0.580 0.956 0.550
Cl 0.035 0.819 0.476
Cl 0.736 0.289 0.484
Cl 0.065 0.080 0.602
Cl 0.701 0.030 0.342
Cl 0.060 0.519 0.316
Cl 0.233 0.601 0.116
Cl 0.476 0.266 0.701
Cl 0.523 0.534 0.831
Cl 0.660 0.590 0.622
Cl 0.174 0.465 0.568
Cl 0.531 0.405 0.266
Cl 0.493 0.664 0.397
Cl 0.217 0.742 0.690
Cl 0.045 0.425 0.774
Cl 0.689 0.736 0.194
Cl 0.210 0.858 0.255
Cl 0.709 0.168 0.913
Cl 0.167 0.298 0.980
Cl 0.691 0.912 0.770
Cl 0.574 0.105 0.116
Cl 0.558 0.833 0.974
Cl 0.038 0.224 0.185
Cl 0.175 0.142 0.397
Cl 0.148 0.035 0.835
Cl 0.016 0.967 0.041
Cl 0.712 0.444 0.044
Cl 0.025 0.697 0.912
Nb has 6 Cl at 2.25–2.61 Å; Ag has 3 or 6 Cl at 2.49–2.92 Å.

The relaxation of S8 on the coarser k-mesh, printed by the script:
step   energy/eV  volume/Å³  force/(eV/Å)  pressure/GPa  cycles
   1  -397.08793    905.507        0.3246          1.11      11
   2  -397.09139    923.737        0.3198         0.773      15
   3  -397.16397    915.871        0.0883         0.287      14
   4  -397.17424    914.872        0.0389         0.049      15
   5  -397.17266    913.192        0.1036        -0.121      16
   6  -397.17929    914.717        0.0485        -0.017      17
   7  -397.17919    915.475        0.0219         0.106      17

VASP's OSZICAR for S8, on the final 4×3×2 k-mesh:
       N       E                     dE             d eps       ncg     rms          rms(c)
DAV:   1    -0.397474257427E+03   -0.39747E+03   -0.10903E+01  7520   0.185E+01    0.365E+01
DAV:   2    -0.397288663985E+03    0.18559E+00   -0.10372E+00  8544   0.741E+00    0.201E+01
DAV:   3    -0.397345387865E+03   -0.56724E-01   -0.43493E-01  8704   0.478E+00    0.806E+00
DAV:   4    -0.397240604992E+03    0.10478E+00   -0.13415E-01  8216   0.269E+00    0.368E+00
DAV:   5    -0.397244230538E+03   -0.36255E-02   -0.35374E-02  8096   0.941E-01    0.221E+00
DAV:   6    -0.397244716010E+03   -0.48547E-03   -0.48829E-03  9016   0.356E-01    0.161E+00
DAV:   7    -0.397245132743E+03   -0.41673E-03   -0.17675E-03  8400   0.259E-01    0.135E+00
DAV:   8    -0.397244891509E+03    0.24123E-03   -0.79743E-04  8432   0.169E-01    0.395E-01
DAV:   9    -0.397244874630E+03    0.16879E-04   -0.15803E-04  6960   0.388E-02    0.259E-01
DAV:  10    -0.397244848137E+03    0.26493E-04   -0.50809E-05  6280   0.233E-02    0.160E-01
DAV:  11    -0.397244842306E+03    0.58313E-05   -0.67310E-05  6424   0.223E-02
   1 F= -.39724484E+03 E0= -.39724484E+03  d E =-.185820E-52

S10, as DFT relaxed it:
P1; a 6.317, b 9.504, c 16.191, α 82.7, β 78.9, γ 80.4
Nb 0.551 0.515 0.695
Nb 0.807 0.003 0.923
Nb 0.092 0.392 0.117
Nb 0.199 0.129 0.472
Nb 0.902 0.704 0.268
Ag 0.718 0.831 0.516
Ag 0.975 0.837 0.694
Ag 0.400 0.756 0.890
Cl 0.462 0.512 0.565
Cl 0.996 0.757 0.908
Cl 0.589 0.220 0.922
Cl 0.100 0.086 0.832
Cl 0.672 0.556 0.823
Cl 0.662 0.962 0.796
Cl 0.679 0.915 0.258
Cl 0.147 0.456 0.257
Cl 0.312 0.182 0.133
Cl 0.305 0.131 0.602
Cl 0.357 0.872 0.473
Cl 0.062 0.084 0.356
Cl 0.996 0.388 0.989
Cl 0.012 0.704 0.396
Cl 0.213 0.795 0.197
Cl 0.625 0.573 0.330
Cl 0.239 0.441 0.771
Cl 0.881 0.626 0.621
Cl 0.378 0.770 0.697
Cl 0.509 0.888 0.003
Cl 0.933 0.016 0.044
Cl 0.780 0.306 0.190
Cl 0.373 0.524 0.056
Cl 0.849 0.643 0.128
Cl 0.765 0.299 0.696
Cl 0.995 0.351 0.478
Cl 0.510 0.203 0.396
Cl 0.872 0.030 0.564
Nb has 6 Cl at 2.26–2.62 Å; Ag has 4 Cl at 2.46–2.87 Å.

The relaxation of S10 on the coarser k-mesh, printed by the script:
step   energy/eV  volume/Å³  force/(eV/Å)  pressure/GPa  cycles
   1  -396.91788      923.2        0.3258         1.097      11
   2  -396.92411    941.785        0.3181         0.794      15
   3  -396.98592    934.472        0.0418         0.131      15
   4  -396.98758    935.862        0.0252         0.061      15

VASP's OSZICAR for S10, on the final 4×3×2 k-mesh:
       N       E                     dE             d eps       ncg     rms          rms(c)
DAV:   1    -0.397234034084E+03   -0.39723E+03   -0.10835E+01  7520   0.163E+01    0.367E+01
DAV:   2    -0.397084284179E+03    0.14975E+00   -0.91545E-01  8512   0.616E+00    0.200E+01
DAV:   3    -0.397128658695E+03   -0.44375E-01   -0.37774E-01  8712   0.376E+00    0.780E+00
DAV:   4    -0.397043262036E+03    0.85397E-01   -0.11894E-01  8312   0.215E+00    0.358E+00
DAV:   5    -0.397045894216E+03   -0.26322E-02   -0.26383E-02  7896   0.798E-01    0.191E+00
DAV:   6    -0.397046606129E+03   -0.71191E-03   -0.50430E-03  8616   0.346E-01    0.119E+00
DAV:   7    -0.397046834068E+03   -0.22794E-03   -0.11097E-03  7952   0.187E-01    0.101E+00
DAV:   8    -0.397046673938E+03    0.16013E-03   -0.38435E-04  8288   0.836E-02    0.229E-01
DAV:   9    -0.397046654204E+03    0.19734E-04   -0.11528E-04  7096   0.350E-02    0.105E-01
DAV:  10    -0.397046645696E+03    0.85082E-05   -0.51849E-05  6088   0.243E-02
   1 F= -.39704665E+03 E0= -.39704665E+03  d E =-.218535E-67

S14, as DFT relaxed it:
P1; a 6.322, b 9.244, c 15.707, α 95.0, β 90.5, γ 90.0
Nb 0.395 0.609 0.197
Nb 0.888 0.326 0.840
Nb 0.394 0.772 0.606
Nb 0.890 0.198 0.385
Nb 0.398 0.927 0.041
Ag 0.901 0.068 0.651
Ag 0.382 0.633 0.856
Ag 0.889 0.456 0.570
Cl 0.032 0.970 0.396
Cl 0.286 0.018 0.611
Cl 0.548 0.670 0.051
Cl 0.736 0.306 0.970
Cl 0.044 0.232 0.257
Cl 0.691 0.848 0.693
Cl 0.030 0.091 0.829
Cl 0.246 0.869 0.181
Cl 0.590 0.244 0.762
Cl 0.689 0.733 0.253
Cl 0.183 0.302 0.467
Cl 0.200 0.755 0.739
Cl 0.096 0.536 0.119
Cl 0.211 0.409 0.910
Cl 0.715 0.179 0.529
Cl 0.566 0.792 0.480
Cl 0.700 0.008 0.112
Cl 0.557 0.930 0.910
Cl 0.106 0.802 0.975
Cl 0.231 0.143 0.052
Cl 0.741 0.438 0.398
Cl 0.502 0.529 0.617
Cl 0.233 0.605 0.324
Cl 0.069 0.364 0.706
Cl 0.574 0.107 0.328
Cl 0.076 0.697 0.536
Cl 0.777 0.574 0.838
Cl 0.555 0.391 0.181
Nb has 6 Cl at 2.25–2.62 Å; Ag has 5 or 6 Cl at 2.51–3.02 Å.

The relaxation of S14 on the coarser k-mesh, printed by the script:
step   energy/eV  volume/Å³  force/(eV/Å)  pressure/GPa  cycles
   1  -397.02132    905.177        0.3403         1.109      11
   2  -397.02711    923.402        0.3288         0.783      16
   3  -397.09749    918.021         0.139         0.398      15
   4  -397.11872    915.404         0.092         0.238      15
   5  -397.12967    913.456        0.1368         0.141      13
   6  -397.13416    915.242        0.0586        -0.011      16
   7  -397.13804    915.272        0.0395          0.01      17
   8  -397.14052    914.225        0.0475         0.039      15
   9  -397.14202    914.426        0.0297         0.046      16

VASP's OSZICAR for S14, on the final 4×3×2 k-mesh:
       N       E                     dE             d eps       ncg     rms          rms(c)
DAV:   1    -0.397401679839E+03   -0.39740E+03   -0.10830E+01  7528   0.160E+01    0.369E+01
DAV:   2    -0.397244745328E+03    0.15693E+00   -0.88500E-01  8512   0.595E+00    0.201E+01
DAV:   3    -0.397302638995E+03   -0.57894E-01   -0.34699E-01  8368   0.367E+00    0.766E+00
DAV:   4    -0.397200108228E+03    0.10253E+00   -0.11787E-01  8120   0.219E+00    0.367E+00
DAV:   5    -0.397204207363E+03   -0.40991E-02   -0.30391E-02  7720   0.779E-01    0.192E+00
DAV:   6    -0.397204745948E+03   -0.53859E-03   -0.45830E-03  8888   0.334E-01    0.169E+00
DAV:   7    -0.397205174392E+03   -0.42844E-03   -0.12759E-03  8136   0.159E-01    0.156E+00
DAV:   8    -0.397204901181E+03    0.27321E-03   -0.72044E-04  8440   0.131E-01    0.501E-01
DAV:   9    -0.397204883389E+03    0.17792E-04   -0.14064E-04  7216   0.410E-02    0.273E-01
DAV:  10    -0.397204868476E+03    0.14913E-04   -0.16305E-05  3792   0.179E-02    0.211E-01
DAV:  11    -0.397204852057E+03    0.16419E-04   -0.13009E-04  7376   0.312E-02    0.389E-02
DAV:  12    -0.397204854538E+03   -0.24810E-05   -0.17411E-05  3800   0.184E-02
   1 F= -.39720485E+03 E0= -.39720485E+03  d E =-.117338E-44

S16, as DFT relaxed it:
P1; a 6.348, b 11.397, c 14.195, α 112.5, β 102.9, γ 90.9
Nb 0.706 0.234 0.455
Nb 0.108 0.656 0.277
Nb 0.272 0.795 0.588
Nb 0.975 0.967 0.969
Nb 0.402 0.434 0.852
Ag 0.118 0.095 0.278
Ag 0.960 0.324 0.998
Ag 0.557 0.187 0.148
Cl 0.505 0.247 0.739
Cl 0.888 0.714 0.158
Cl 0.296 0.606 0.982
Cl 0.578 0.377 0.003
Cl 0.682 0.882 0.002
Cl 0.282 0.096 0.970
Cl 0.415 0.781 0.293
Cl 0.829 0.531 0.287
Cl 0.734 0.045 0.297
Cl 0.451 0.294 0.317
Cl 0.081 0.300 0.838
Cl 0.203 0.481 0.717
Cl 0.159 0.974 0.694
Cl 0.482 0.730 0.705
Cl 0.215 0.933 0.111
Cl 0.937 0.183 0.119
Cl 0.760 0.047 0.859
Cl 0.041 0.787 0.845
Cl 0.721 0.550 0.871
Cl 0.921 0.160 0.565
Cl 0.557 0.906 0.570
Cl 0.961 0.668 0.564
Cl 0.238 0.477 0.170
Cl 0.036 0.838 0.428
Cl 0.391 0.113 0.450
Cl 0.987 0.338 0.426
Cl 0.633 0.416 0.578
Cl 0.340 0.611 0.432
Nb has 6 Cl at 2.25–2.65 Å; Ag has 3 to 6 Cl at 2.48–3.02 Å.

The relaxation of S16 on the coarser k-mesh, printed by the script:
step   energy/eV  volume/Å³  force/(eV/Å)  pressure/GPa  cycles
   1  -396.92998    907.422        0.3314         1.108      11
   2  -396.93674    925.691        0.3234         0.782      15
   3  -396.99987    919.002        0.0239         0.134      16

VASP's OSZICAR for S16, on the final 4×3×2 k-mesh:
       N       E                     dE             d eps       ncg     rms          rms(c)
DAV:   1    -0.397244476112E+03   -0.39724E+03   -0.10969E+01  7512   0.154E+01    0.370E+01
DAV:   2    -0.397096514981E+03    0.14796E+00   -0.89380E-01  8504   0.572E+00    0.202E+01
DAV:   3    -0.397135178489E+03   -0.38664E-01   -0.35866E-01  8368   0.337E+00    0.763E+00
DAV:   4    -0.397055342626E+03    0.79836E-01   -0.12295E-01  8168   0.196E+00    0.359E+00
DAV:   5    -0.397057765637E+03   -0.24230E-02   -0.24437E-02  7784   0.734E-01    0.185E+00
DAV:   6    -0.397058466860E+03   -0.70122E-03   -0.56328E-03  8504   0.297E-01    0.968E-01
DAV:   7    -0.397058540485E+03   -0.73625E-04   -0.92397E-04  8368   0.185E-01    0.927E-01
DAV:   8    -0.397058374596E+03    0.16589E-03   -0.52886E-04  8200   0.858E-02    0.197E-01
DAV:   9    -0.397058348293E+03    0.26303E-04   -0.15648E-04  7400   0.429E-02    0.910E-02
DAV:  10    -0.397058338142E+03    0.10151E-04   -0.47048E-05  6304   0.279E-02
   1 F= -.39705834E+03 E0= -.39705834E+03  d E =-.654750E-24

S17, as DFT relaxed it:
P1; a 6.305, b 11.213, c 13.656, α 90.3, β 90.4, γ 106.1
Nb 0.114 0.556 0.774
Nb 0.700 0.719 0.344
Nb 0.540 0.407 0.189
Nb 0.830 0.995 0.008
Nb 0.416 0.145 0.537
Ag 0.785 0.842 0.647
Ag 0.937 0.177 0.780
Ag 0.327 0.964 0.781
Cl 0.323 0.194 0.704
Cl 0.950 0.905 0.323
Cl 0.534 0.070 0.397
Cl 0.179 0.936 0.569
Cl 0.106 0.921 0.071
Cl 0.569 0.084 0.920
Cl 0.536 0.753 0.489
Cl 0.948 0.635 0.424
Cl 0.012 0.649 0.912
Cl 0.392 0.755 0.745
Cl 0.698 0.061 0.630
Cl 0.674 0.333 0.535
Cl 0.690 0.374 0.045
Cl 0.293 0.222 0.217
Cl 0.573 0.805 0.004
Cl 0.922 0.932 0.835
Cl 0.092 0.187 0.970
Cl 0.725 0.063 0.152
Cl 0.136 0.207 0.468
Cl 0.822 0.375 0.798
Cl 0.289 0.495 0.117
Cl 0.819 0.363 0.282
Cl 0.423 0.770 0.255
Cl 0.805 0.633 0.188
Cl 0.364 0.482 0.861
Cl 0.849 0.628 0.677
Cl 0.224 0.485 0.627
Cl 0.436 0.497 0.348
Nb has 6 Cl at 2.26–2.62 Å; Ag has 5 or 6 Cl at 2.53–3.02 Å.

The relaxation of S17 on the coarser k-mesh, printed by the script:
step   energy/eV  volume/Å³  force/(eV/Å)  pressure/GPa  cycles
   1  -397.00105    916.205        0.3287           1.1      11
   2  -397.00676     934.65        0.3221         0.778      15
   3  -397.08385    928.583        0.0865         0.249      14
   4  -397.08838    927.759        0.0602             0      15
   5  -397.09338    927.363        0.0358         0.008      15
   6  -397.09374    927.251        0.0255          0.08      16

VASP's OSZICAR for S17, on the final 4×2×2 k-mesh:
       N       E                     dE             d eps       ncg     rms          rms(c)
DAV:   1    -0.397385618414E+03   -0.39739E+03   -0.11131E+01  6416   0.183E+01    0.367E+01
DAV:   2    -0.397195750009E+03    0.18987E+00   -0.10796E+00  7392   0.758E+00    0.203E+01
DAV:   3    -0.397258234442E+03   -0.62484E-01   -0.43821E-01  7560   0.436E+00    0.800E+00
DAV:   4    -0.397145002115E+03    0.11323E+00   -0.14192E-01  7008   0.243E+00    0.374E+00
DAV:   5    -0.397149121916E+03   -0.41198E-02   -0.33764E-02  6776   0.918E-01    0.219E+00
DAV:   6    -0.397149675205E+03   -0.55329E-03   -0.54510E-03  7488   0.333E-01    0.136E+00
DAV:   7    -0.397149969270E+03   -0.29407E-03   -0.16415E-03  7136   0.227E-01    0.117E+00
DAV:   8    -0.397149742088E+03    0.22718E-03   -0.66195E-04  7304   0.125E-01    0.286E-01
DAV:   9    -0.397149715410E+03    0.26678E-04   -0.15400E-04  6040   0.377E-02    0.172E-01
DAV:  10    -0.397149691809E+03    0.23601E-04   -0.76467E-05  6168   0.272E-02    0.644E-02
DAV:  11    -0.397149693085E+03   -0.12755E-05   -0.24862E-05  3432   0.190E-02
   1 F= -.39714969E+03 E0= -.39714969E+03  d E =-.440726E-26

S25, as DFT relaxed it:
P1; a 6.290, b 9.181, c 15.875, α 84.7, β 89.9, γ 89.1
Nb 0.940 0.500 0.298
Nb 0.427 0.016 0.070
Nb 0.933 0.622 0.876
Nb 0.439 0.897 0.520
Nb 0.928 0.305 0.723
Ag 0.451 0.404 0.517
Ag 0.439 0.141 0.326
Ag 0.922 0.245 0.119
Cl 0.801 0.513 0.434
Cl 0.537 0.270 0.073
Cl 0.291 0.785 0.077
Cl 0.720 0.941 0.153
Cl 0.123 0.460 0.170
Cl 0.233 0.056 0.202
Cl 0.764 0.087 0.734
Cl 0.076 0.561 0.731
Cl 0.096 0.840 0.861
Cl 0.590 0.872 0.382
Cl 0.606 0.136 0.515
Cl 0.285 0.934 0.649
Cl 0.775 0.622 0.004
Cl 0.071 0.300 0.591
Cl 0.233 0.219 0.791
Cl 0.621 0.433 0.666
Cl 0.637 0.579 0.228
Cl 0.266 0.386 0.368
Cl 0.823 0.246 0.301
Cl 0.592 0.001 0.942
Cl 0.113 0.117 0.000
Cl 0.632 0.703 0.802
Cl 0.230 0.494 0.930
Cl 0.780 0.361 0.863
Cl 0.092 0.723 0.298
Cl 0.274 0.667 0.519
Cl 0.747 0.795 0.581
Cl 0.142 0.012 0.448
Nb has 6 Cl at 2.25–2.62 Å; Ag has 5 or 6 Cl at 2.53–2.95 Å.

The relaxation of S25 on the coarser k-mesh, printed by the script:
step   energy/eV  volume/Å³  force/(eV/Å)  pressure/GPa  cycles
   1  -397.04512     903.74        0.3408         1.098      12
   2  -397.04604    921.933         0.336         0.745      14
   3  -397.11897    912.671         0.029         0.127      16

VASP's OSZICAR for S25, on the final 4×3×2 k-mesh:
       N       E                     dE             d eps       ncg     rms          rms(c)
DAV:   1    -0.397479080582E+03   -0.39748E+03   -0.11457E+01  7544   0.193E+01    0.364E+01
DAV:   2    -0.397244214880E+03    0.23487E+00   -0.12470E+00  8544   0.868E+00    0.201E+01
DAV:   3    -0.397349678469E+03   -0.10546E+00   -0.48560E-01  8560   0.446E+00    0.712E+00
DAV:   4    -0.397172966317E+03    0.17671E+00   -0.18300E-01  8096   0.268E+00    0.366E+00
DAV:   5    -0.397180452349E+03   -0.74860E-02   -0.47593E-02  8048   0.105E+00    0.259E+00
DAV:   6    -0.397181043031E+03   -0.59068E-03   -0.72300E-03  8944   0.345E-01    0.139E+00
DAV:   7    -0.397181549816E+03   -0.50679E-03   -0.18715E-03  8480   0.208E-01    0.958E-01
DAV:   8    -0.397181251022E+03    0.29879E-03   -0.62764E-04  8320   0.134E-01    0.733E-01
DAV:   9    -0.397181153136E+03    0.97886E-04   -0.23982E-04  7824   0.726E-02    0.267E-01
DAV:  10    -0.397181114645E+03    0.38492E-04   -0.20484E-04  7624   0.489E-02    0.580E-02
DAV:  11    -0.397181118491E+03   -0.38464E-05   -0.39379E-05  4576   0.224E-02
   1 F= -.39718112E+03 E0= -.39718112E+03  d E =-.215800E-18

S45, as DFT relaxed it:
P-1; a 6.311, b 9.526, c 15.538, α 86.0, β 88.5, γ 89.8
Nb 2i 0.507 0.152 0.082
Nb 2i 0.991 0.423 0.736
Nb 1f 0.500 0.000 0.500
Ag 2i 0.014 0.695 0.557
Ag 1h 0.500 0.500 0.500
Cl 2i 0.321 0.668 0.210
Cl 2i 0.630 0.762 0.505
Cl 2i 0.353 0.097 0.935
Cl 2i 0.139 0.461 0.864
Cl 2i 0.188 0.931 0.580
Cl 2i 0.841 0.654 0.720
Cl 2i 0.299 0.534 0.655
Cl 2i 0.207 0.043 0.142
Cl 2i 0.850 0.791 0.281
Cl 2i 0.666 0.036 0.628
Cl 2i 0.809 0.224 0.002
Cl 2i 0.158 0.600 0.415
Cl 2i 0.333 0.838 0.790
Cl 2i 0.648 0.633 0.935
Nb has 6 Cl at 2.26–2.59 Å; Ag has 6 Cl at 2.55–3.02 Å.

The relaxation of S45 on the coarser k-mesh, printed by the script:
step   energy/eV  volume/Å³  force/(eV/Å)  pressure/GPa  cycles
   1  -396.98628    921.689        0.3604         1.085      12
   2  -396.98797    940.245        0.3533         0.775      15
   3  -397.06084     931.34         0.035         0.096      14
   4  -397.06197    931.154        0.0421         0.039      15
   5  -397.06601    931.575        0.0091         0.089      17

VASP's OSZICAR for S45, on the final 4×3×2 k-mesh:
       N       E                     dE             d eps       ncg     rms          rms(c)
DAV:   1    -0.397336540854E+03   -0.39734E+03   -0.10836E+01  7520   0.156E+01    0.368E+01
DAV:   2    -0.397166277697E+03    0.17026E+00   -0.86168E-01  8488   0.574E+00    0.203E+01
DAV:   3    -0.397225477030E+03   -0.59199E-01   -0.40822E-01  8760   0.414E+00    0.799E+00
DAV:   4    -0.397124027933E+03    0.10145E+00   -0.12138E-01  8544   0.243E+00    0.380E+00
DAV:   5    -0.397128104491E+03   -0.40766E-02   -0.29069E-02  7472   0.681E-01    0.222E+00
DAV:   6    -0.397128662749E+03   -0.55826E-03   -0.50994E-03  9160   0.330E-01    0.120E+00
DAV:   7    -0.397128858027E+03   -0.19528E-03   -0.14068E-03  8192   0.247E-01    0.121E+00
DAV:   8    -0.397128677105E+03    0.18092E-03   -0.50559E-04  8312   0.142E-01    0.249E-01
DAV:   9    -0.397128658225E+03    0.18880E-04   -0.14490E-04  7424   0.372E-02    0.195E-01
DAV:  10    -0.397128645326E+03    0.12899E-04   -0.13629E-05  3912   0.275E-02    0.498E-02
DAV:  11    -0.397128646160E+03   -0.83325E-06   -0.72656E-05  6632   0.333E-02
   1 F= -.39712865E+03 E0= -.39712865E+03  d E =-.987012E-23

NbAgCl6, as DFT relaxed it:
P21/c; a 6.233, b 6.692, c 18.762, α 90.0, β 90.5, γ 90.0
Nb 4e 0.740 0.216 0.388
Ag 4e 0.795 0.803 0.254
Cl 4e 0.075 0.011 0.154
Cl 4e 0.102 0.751 0.003
Cl 4e 0.610 0.180 0.262
Cl 4e 0.057 0.036 0.342
Cl 4e 0.439 0.398 0.412
Cl 4e 0.592 0.909 0.413
Nb has 6 Cl at 2.28–2.50 Å; Ag has 6 Cl at 2.67–2.92 Å.

The relaxation of NbAgCl6 on the coarser k-mesh, printed by the script:
step   energy/eV  volume/Å³  force/(eV/Å)  pressure/GPa  cycles
   1  -359.17144    773.707        0.2883         1.134      10
   2  -359.17598    789.283        0.2814         0.728      16
   3  -359.23416    782.494        0.0187         0.113      14

VASP's OSZICAR for NbAgCl6, on the final 4×4×2 k-mesh:
       N       E                     dE             d eps       ncg     rms          rms(c)
DAV:   1    -0.359458517439E+03   -0.35946E+03   -0.94373E+00  8514   0.123E+01    0.327E+01
DAV:   2    -0.359380287221E+03    0.78230E-01   -0.61243E-01  9744   0.401E+00    0.176E+01
DAV:   3    -0.359421533948E+03   -0.41247E-01   -0.19901E-01 10250   0.268E+00    0.631E+00
DAV:   4    -0.359354259462E+03    0.67274E-01   -0.78742E-02 10360   0.176E+00    0.347E+00
DAV:   5    -0.359357587677E+03   -0.33282E-02   -0.14411E-02  8200   0.450E-01    0.120E+00
DAV:   6    -0.359358535362E+03   -0.94768E-03   -0.44725E-03 10752   0.242E-01    0.648E-01
DAV:   7    -0.359358122895E+03    0.41247E-03   -0.67964E-04  9836   0.135E-01    0.464E-01
DAV:   8    -0.359358104499E+03    0.18396E-04   -0.45527E-04  8488   0.541E-02    0.131E-01
DAV:   9    -0.359358104178E+03    0.32054E-06   -0.51790E-05  6066   0.282E-02
   1 F= -.35935810E+03 E0= -.35935810E+03  d E =-.260929E-30

Nb2AgCl11, as DFT relaxed it:
P1; a 6.199, b 6.722, c 17.460, α 82.7, β 80.1, γ 89.0
Nb 0.642 0.191 0.648
Nb 0.326 0.788 0.346
Nb 0.035 0.708 0.893
Nb 0.936 0.338 0.092
Ag 0.184 0.317 0.492
Ag 0.777 0.821 0.500
Cl 0.582 0.204 0.510
Cl 0.379 0.713 0.485
Cl 0.981 0.016 0.599
Cl 0.101 0.065 0.390
Cl 0.858 0.494 0.601
Cl 0.989 0.586 0.394
Cl 0.742 0.186 0.768
Cl 0.232 0.855 0.224
Cl 0.330 0.374 0.675
Cl 0.504 0.494 0.321
Cl 0.474 0.881 0.676
Cl 0.632 0.987 0.321
Cl 0.211 0.007 0.865
Cl 0.757 0.040 0.119
Cl 0.705 0.846 0.945
Cl 0.039 0.370 0.209
Cl 0.120 0.675 0.033
Cl 0.266 0.198 0.041
Cl 0.352 0.524 0.864
Cl 0.620 0.524 0.118
Cl 0.926 0.674 0.778
Cl 0.854 0.369 0.952
Nb has 6 Cl at 2.26–2.57 Å; Ag has 6 Cl at 2.62–2.93 Å.

The relaxation of Nb2AgCl11 on the coarser k-mesh, printed by the script:
step   energy/eV  volume/Å³  force/(eV/Å)  pressure/GPa  cycles
   1  -307.47715    697.386        0.2889         1.216      11
   2   -307.4877    711.426        0.2826         0.876      14
   3  -307.53163    709.142        0.0345         0.124      13
   4  -307.52864    710.768        0.0373         0.023      14

VASP's OSZICAR for Nb2AgCl11, on the final 4×4×2 k-mesh:
       N       E                     dE             d eps       ncg     rms          rms(c)
DAV:   1    -0.307858306064E+03   -0.30786E+03   -0.88701E+00  8408   0.145E+01    0.338E+01
DAV:   2    -0.307665999982E+03    0.19231E+00   -0.79588E-01  9144   0.551E+00    0.185E+01
DAV:   3    -0.307768047746E+03   -0.10205E+00   -0.30574E-01  8824   0.400E+00    0.612E+00
DAV:   4    -0.307613026913E+03    0.15502E+00   -0.13638E-01  8976   0.256E+00    0.342E+00
DAV:   5    -0.307620698134E+03   -0.76712E-02   -0.38962E-02  8320   0.753E-01    0.218E+00
DAV:   6    -0.307621255128E+03   -0.55699E-03   -0.54806E-03  9704   0.281E-01    0.120E+00
DAV:   7    -0.307621582801E+03   -0.32767E-03   -0.91783E-04  9200   0.147E-01    0.159E+00
DAV:   8    -0.307621379315E+03    0.20349E-03   -0.46256E-04  8896   0.788E-02    0.263E-01
DAV:   9    -0.307621370417E+03    0.88982E-05   -0.10319E-04  8256   0.314E-02    0.166E-01
DAV:  10    -0.307621355952E+03    0.14465E-04   -0.10546E-05  4264   0.292E-02    0.600E-02
DAV:  11    -0.307621352975E+03    0.29770E-05   -0.95966E-05  8408   0.295E-02    0.179E-02
DAV:  12    -0.307621352842E+03    0.13254E-06   -0.94735E-06  4104   0.175E-02
   1 F= -.30762135E+03 E0= -.30762135E+03  d E =-.579769E-75
